# A search for the full decomposition for S3: Na4Li4In5Cu5P6

Its self-consistent runs, the preliminary ones and those for corrections included. Energies and band edges depend on the cutoff and k-points, and different programs and functionals share no zero
| Program | Functional | Cutoff (eV) | Cell | Å³/atom | k-points | Energy (eV) | Pressure (GPa) | Largest force (eV/Å) |
| --- | --- | --- | --- | --- | --- | --- | --- | --- |
| VASP | r2scan+rvv10 (spin) | 500 | Cu4In2 | 14.629 | 8 | −87.20751 |  | 0.0000 |
| VASP | r2scan+rvv10 | 600 | Cu4In2 | 14.437 | 10 | −87.00006 | −0.162 | 0.0000 |
| VASP | r2scan+rvv10 (spin) | 500 | Cu4In2 | 14.437 | 20 | −86.89046 |  | 0.0000 |
| VASP | r2scan+rvv10 | 500 | Cu4In2 | 14.437 | 20 | −86.89046 |  | 0.0000 |
| VASP | r2scan+rvv10 | 600 | Cu4In2 | 14.437 | 29 | −86.88613 | −0.114 | 0.0000 |
| VASP | r2scan+rvv10 (spin) | 500 | In1P1 | 25.702 | 10 | −31.77505 |  | 0.0000 |
| VASP | r2scan+rvv10 | 600 | In1P1 | 25.498 | 10 | −31.77584 | −0.016 | 0.0000 |
| VASP | r2scan+rvv10 | 600 | In1P1 | 25.498 | 20 | −31.80353 | −0.022 | 0.0000 |
| VASP | r2scan+rvv10 (spin) | 500 | Na1Cu2P2 | 14.869 | 12 | −43.94650 |  | 0.0308 |
| VASP | r2scan+rvv10 | 600 | Na1Cu2P2 | 14.674 | 21 | −44.04420 | 0.034 | 0.0238 |
| VASP | r2scan+rvv10 (spin) | 500 | Na1Cu2P2 | 14.674 | 48 | −44.00788 |  | 0.0547 |
| VASP | r2scan+rvv10 | 500 | Na1Cu2P2 | 14.674 | 48 | −44.00788 |  | 0.0544 |
| VASP | r2scan+rvv10 | 600 | Na1Cu2P2 | 14.674 | 66 | −44.00413 | 0.060 | 0.0382 |
| VASP | r2scan+rvv10 (spin) | 500 | In2Li6P4 | 18.041 | 6 | −112.70128 |  | 0.0139 |
| VASP | r2scan+rvv10 | 600 | In2Li6P4 | 17.920 | 5 | −112.56325 | 0.021 | 0.0025 |
| VASP | r2scan+rvv10 | 600 | In2Li6P4 | 17.920 | 18 | −112.73897 | −0.184 | 0.0499 |
| VASP | r2scan+rvv10 (spin) | 500 | Na8Li4In4P8 | 20.996 | 6 | −217.02266 |  | 0.0739 |
| VASP | r2scan+rvv10 | 600 | Na8Li4In4P8 | 20.670 | 5 | −216.82774 | −0.002 | 0.0104 |
| VASP | r2scan+rvv10 | 600 | Na8Li4In4P8 | 20.670 | 14 | −217.11975 | −0.033 | 0.0659 |
| VASP | r2scan+rvv10 (spin) | 500 | Li3In2 | 18.858 | 13 | −58.41510 |  | 0.2244 |
| VASP | r2scan+rvv10 | 600 | Li3In2 | 18.627 | 16 | −58.51773 | −0.014 | 0.0036 |
| VASP | r2scan+rvv10 | 600 | Li3In2 | 18.627 | 72 | −58.49304 | 0.068 | 0.0518 |
| VASP | r2scan+rvv10 (spin) | 500 | Na5In4 | 24.975 | 7 | −107.23197 |  | 0.1646 |
| VASP | r2scan+rvv10 | 600 | Na5In4 | 24.625 | 12 | −107.23483 | 0.009 | 0.0171 |
| VASP | r2scan+rvv10 | 600 | Na5In4 | 24.625 | 31 | −107.35476 | 0.109 | 0.0321 |
| VASP | r2scan+rvv10 (spin) | 500 | Li1Cu15 | 11.472 | 9 | −162.29199 |  | 0.0247 |
| VASP | r2scan+rvv10 | 600 | Li1Cu15 | 11.333 | 9 | −162.22383 | 0.108 | 0.0017 |
| VASP | r2scan+rvv10 (spin) | 500 | Li1Cu15 | 11.333 | 24 | −162.35590 |  | 0.0538 |
| VASP | r2scan+rvv10 | 500 | Li1Cu15 | 11.333 | 24 | −162.35590 |  | 0.0540 |
| VASP | r2scan+rvv10 | 600 | Li1Cu15 | 11.333 | 39 | −162.23063 | −0.337 | 0.0345 |
| VASP | r2scan+rvv10 (spin) | 500 | Na2In2 | 24.352 | 8 | −51.79842 |  | 0.0000 |
| VASP | r2scan+rvv10 | 600 | Na2In2 | 24.050 | 10 | −51.93486 | 0.000 | 0.0000 |
| VASP | r2scan+rvv10 | 600 | Na2In2 | 24.050 | 56 | −52.04866 | −0.048 | 0.0000 |
| VASP | r2scan+rvv10 (spin) | 500 | Na1Li2In2 | 20.848 | 13 | −57.34475 |  | 0.1948 |
| VASP | r2scan+rvv10 | 600 | Na1Li2In2 | 20.585 | 16 | −57.41386 | −0.010 | 0.0010 |
| VASP | r2scan+rvv10 | 600 | Na1Li2In2 | 20.585 | 55 | −57.41119 | 0.055 | 0.0612 |
| VASP | r2scan+rvv10 (spin) | 500 | Na12In8Li4 | 26.845 | 3 | −238.77771 |  | 0.0510 |
| VASP | r2scan+rvv10 (spin) | 600 | Na12In8Li4 | 26.881 | 3 | −238.92464 | 0.006 | 0.0007 |
| VASP | r2scan+rvv10 | 600 | Na12In8Li4 | 26.881 | 8 | −238.79270 | 0.079 | 0.0094 |
| VASP | r2scan+rvv10 (spin) | 500 | Li4In2 | 18.707 | 16 | −62.73300 |  | 0.0625 |
| VASP | r2scan+rvv10 | 600 | Li4In2 | 18.393 | 24 | −62.84043 | −0.027 | 0.0091 |
| VASP | r2scan+rvv10 | 600 | Li4In2 | 18.393 | 80 | −62.80805 | −0.064 | 0.0248 |
| VASP | r2scan+rvv10 (spin) | 500 | Na3In2 | 25.443 | 10 | −55.28042 |  | 0.0382 |
| VASP | r2scan+rvv10 | 600 | Na3In2 | 25.271 | 16 | −55.26633 | −0.013 | 0.0024 |
| VASP | r2scan+rvv10 | 600 | Na3In2 | 25.271 | 49 | −55.30138 | 0.063 | 0.0199 |
